# Molecular dynamics: survival, melting and thermal motion: Sm4Au3Br11, polymorph S3

The nominal charges in Sm4Au3Br11 are Sm +2, Au +1 and Br -1.

Heating polymorph S3 at 20 K/ps and zero pressure in the learned potential (216 atoms, classical nuclei, and no surface, so a crystal superheats); ± is the standard error over runs, or half the step between readings if larger; sliding layers or chains would also count as lost order and as flow
run   mean order stays under 0.25 (K)  all atoms flow (K)  run ended (K)
1     1273                             1234                1472, flowing
2     1194                             1154                1353, flowing
3     1353                             1353                1552, flowing
mean  1273 ± 46                        1247 ± 58

The melt less the crystal, both at 920 K; ± is from five blocks of 8 ps in all, doubled for their correlation, and leaves out slower swings of the melt, which may not have settled in so short a run
enthalpy, the heat of melting (meV/atom)  67 ± 9
change of volume (Å³/atom)                3.85 ± 0.38

A slab of the crystal beside its melt, which began as a third of the box, 40 ps at each temperature after 4 ps of settling; the rise is between the run's first and last 6 ps, so it misses what melted sooner and can be small where the slab has gone; ± is from the enthalpy's scatter, allowing for its correlation; only growth shows that a run is below the melting point, since a slab can stand this long above it
T (K)  enthalpy's rise (% of the heat of melting)  slab's atoms still in place, steadiest element (%)  melt on the lattice (%)
740    -17 ± 6                                     67                                                  3 to 3
830    -22 ± 6                                     67                                                  2 to 2
920    -2 ± 6                                      83                                                  3 to 2
1010   34 ± 6                                      17                                                  2 to 0
1100   26 ± 8                                      3                                                   2 to 2
1190   31 ± 8                                      2                                                   1 to 1

Fixed temperatures, 50 ps each; ± is from five blocks; the enthalpy is from the crystal at rest; order is 1 at rest, and falls to 0 in a liquid but also where whole layers slide or groups turn; moves are over the last 40 ps, after settling; relaxed is the last frame at 0 K against the start
T set (K)  found (K)  enthalpy (meV/atom)  V (Å³/atom)     mean order  elements' order  atoms beyond 2 Å, 6 Å (%)  relaxed (meV/atom)
300        305        80.9 ± 0.6           29.209 ± 0.054  0.92        0.91 to 0.95     0, 0                       0.0
450        444        117.6 ± 1.9          29.274 ± 0.044  0.55        0.38 to 0.69     0, 0                       -1.4
600        604        163.0 ± 1.1          29.728 ± 0.046  0.83        0.81 to 0.89     0, 0                       0.3
775        777        214.6 ± 3.0          30.247 ± 0.203  0.79        0.76 to 0.87     0, 0                       0.3
925        924        265.3 ± 1.9          30.708 ± 0.094  0.71        0.67 to 0.81     2, 0                       2.0

Straight lines through the runs set at 300, 450, 600, 775 and 925 K, against the temperatures found; within that range a part of the box shifted at 450 K
volume expansion (10⁻⁶/K)  85 ± 9
heat capacity (k/atom)     3.44 ± 0.09

Motion with no defects put in: the thermal factor B at 300 K, which is 8π² times an atom's variance along one direction, among those that kept to one site; and the moves from start to end of 40 ps at 925 K; D is an upper limit where under two atoms went 6 Å
element  B (Å²)       atoms in B  atoms beyond 2 Å  beyond 6 Å  D (cm²/s)
Br       1.68 ± 0.07  132         0 of 132          0           not resolved
Sm       1.50 ± 0.08  48          0 of 48           0           not resolved
Au       2.03 ± 0.31  33          4 of 36           0           not resolved

Configurations for which the potential warned that its answers are less reliable, which the errors here leave out
in                              share (%)
the heating                     91
the runs beside the melt        84
the runs at fixed temperatures  100

Wall time and hardware
Molecular dynamics (heating, beside the melt, fixed temperatures, with vacancies, the melt) in the learned potential, 216 to 648 atoms, 561527 configurations: 1369 s on one NVIDIA H100 shared with up to 1 other run
